# Tests for magnetic moments: GdMnSbO5

The nominal charges in GdMnSbO5 are Gd +3, Mn +2, Sb +5 and O -2.

Our DFT code, spin-polarised r²SCAN+U with U in eV of Gd 3.16 (matched to HSE06), Mn 3.54, polymorph F2 (state F2-1), seeded moments: free atoms (some lines and columns)
Crystal: 32 atoms, lattice volume = 386.088 Å³
Starting moments: Σ|m| = 48 μB on 8 of 32 sites
SCF iter   1: F=-90235.153240 eV  dr2=1.75e2  M=43.690 μB ∫|m|=44.459 μB
SCF iter   2: F=-90370.022771 eV  dr2=3.39e1  M=48.000 μB ∫|m|=48.051 μB
SCF iter   8: F=-90391.034064 eV  dr2=9.50e-3  M=48.000 μB ∫|m|=48.132 μB
SCF iter  15: F=-90391.105836 eV  dr2=1.01e-6  M=48.000 μB ∫|m|=48.132 μB
SCF converged after 15 iterations
Magnetization: 48.0000 μB (180.0000 up, 132.0000 down)
Absolute magnetization: 48.1349 μB (∫|ρ↑−ρ↓|, with the PAW one-centre terms)
E sigma→0 (E₀):  -90391.105836 eV

Our DFT code, spin-polarised r²SCAN+U with U in eV of Gd 3.16 (matched to HSE06), Mn 3.54, polymorph F2 (state F2-1), seeded moments: nominal charges (some lines and columns)
Crystal: 32 atoms, lattice volume = 386.088 Å³
Starting moments: Σ|m| = 45.6 μB on 8 of 32 sites
SCF iter   1: dr2=2.75e2  M=40.760 μB ∫|m|=42.537 μB
SCF iter   2: dr2=3.78e1  M=48.000 μB ∫|m|=48.059 μB
SCF iter   9: dr2=5.00e-3  M=48.000 μB ∫|m|=48.134 μB
SCF iter  16: F=-90391.105836 eV  dr2=1.19e-6  M=48.000 μB ∫|m|=48.132 μB
SCF converged after 16 iterations
Magnetization: 48.0000 μB (180.0000 up, 132.0000 down)
Absolute magnetization: 48.1349 μB (∫|ρ↑−ρ↓|, with the PAW one-centre terms)
E sigma→0 (E₀):  -90391.105836 eV

Our DFT code, spin-polarised r²SCAN+U with U in eV of Gd 3.16 (matched to HSE06), Mn 3.54, polymorph F2 (state F2-1), seeded moments: last state (some lines and columns)
Crystal: 32 atoms, lattice volume = 386.088 Å³
Starting moments: Σ|m| = 46.84 μB on 8 of 32 sites
SCF iter   1: dr2=1.60e2  M=44.156 μB ∫|m|=44.734 μB
SCF iter   2: dr2=3.34e1  M=48.000 μB ∫|m|=48.057 μB
SCF iter   8: dr2=9.09e-3  M=48.000 μB ∫|m|=48.133 μB
SCF iter  15: F=-90391.105836 eV  dr2=1.20e-6  M=48.000 μB ∫|m|=48.132 μB
SCF converged after 15 iterations
Magnetization: 48.0000 μB (180.0000 up, 132.0000 down)
Absolute magnetization: 48.1349 μB (∫|ρ↑−ρ↓|, with the PAW one-centre terms)
E sigma→0 (E₀):  -90391.105836 eV

Our DFT code, spin-polarised r²SCAN+U with U in eV of Gd 3.2 (matched to HSE06), Mn 3.68, polymorph S3, seeded moments: free atoms (some lines and columns)
Crystal: 32 atoms, lattice volume = 387.412 Å³
Starting moments: Σ|m| = 48 μB on 8 of 32 sites
SCF iter   1: F=-90339.264972 eV  dr2=7.72e1  M=47.983 μB ∫|m|=47.991 μB
SCF iter   2: F=-90378.818093 eV  dr2=2.25e1  M=48.000 μB ∫|m|=48.047 μB
SCF iter   8: F=-90391.040312 eV  dr2=2.83e-3  M=48.000 μB ∫|m|=48.118 μB
SCF iter  14: F=-90391.042837 eV  dr2=9.09e-7  M=48.000 μB ∫|m|=48.120 μB
SCF converged after 14 iterations
Magnetization: 48.0000 μB (180.0000 up, 132.0000 down)
Absolute magnetization: 48.1221 μB (∫|ρ↑−ρ↓|, with the PAW one-centre terms)
E sigma→0 (E₀):  -90391.042837 eV

Our DFT code, spin-polarised r²SCAN+U with U in eV of Gd 3.2 (matched to HSE06), Mn 3.68, polymorph S3, seeded moments: nominal charges (some lines and columns)
Crystal: 32 atoms, lattice volume = 387.412 Å³
Starting moments: Σ|m| = 45.6 μB on 8 of 32 sites
SCF iter   1: dr2=8.78e1  M=47.412 μB ∫|m|=47.412 μB
SCF iter   2: dr2=2.22e1  M=48.000 μB ∫|m|=48.048 μB
SCF iter   8: dr2=3.19e-3  M=48.000 μB ∫|m|=48.119 μB
SCF iter  15: F=-90391.042836 eV  dr2=6.44e-6  M=48.000 μB ∫|m|=48.120 μB
SCF converged after 15 iterations
Magnetization: 48.0000 μB (180.0000 up, 132.0000 down)
Absolute magnetization: 48.1220 μB (∫|ρ↑−ρ↓|, with the PAW one-centre terms)
E sigma→0 (E₀):  -90391.042836 eV

Our DFT code, spin-polarised r²SCAN+U with U in eV of Gd 3.2 (matched to HSE06), Mn 3.68, polymorph S3, seeded moments: last state (some lines and columns)
Crystal: 32 atoms, lattice volume = 387.412 Å³
Starting moments: Σ|m| = 46.76 μB on 8 of 32 sites
SCF iter   1: dr2=7.81e1  M=47.996 μB ∫|m|=48.002 μB
SCF iter   2: dr2=2.23e1  M=48.000 μB ∫|m|=48.052 μB
SCF iter   8: dr2=2.41e-3  M=48.000 μB ∫|m|=48.118 μB
SCF iter  15: F=-90391.042836 eV  dr2=4.99e-7  M=48.000 μB ∫|m|=48.120 μB
SCF converged after 15 iterations
Magnetization: 48.0000 μB (180.0000 up, 132.0000 down)
Absolute magnetization: 48.1220 μB (∫|ρ↑−ρ↓|, with the PAW one-centre terms)
E sigma→0 (E₀):  -90391.042836 eV
